# A comparison of methods: K2Tl2Ag2Sn9Au3Cl27 (part 1 of 2)

The nominal charges in K2Tl2Ag2Sn9Au3Cl27 are K +1, Tl +1, Ag +1, Sn +2, Au +1 and Cl -1.

VASP's OUTCAR for polymorph S2, relaxed in r2SCAN+D3(BJ)
  FREE ENERGIE OF THE ION-ELECTRON SYSTEM (eV)
  ---------------------------------------------------
  free  energy   TOTEN  =      -751.83800962 eV
  energy  without entropy=     -751.83800962  energy(sigma->0) =     -751.83800962
 Edisp (eV)   -4.80499
  in kB      -0.75160    -0.61850    -0.66260     0.01592     0.05572     0.05648
  external pressure =       -0.68 kB  Pullay stress =        0.00 kB
 VOLUME and BASIS-vectors are now :
 -----------------------------------------------------------------------------
  energy-cutoff  :      600.00
  volume of cell :     1328.63
      direct lattice vectors                 reciprocal lattice vectors
    10.197710089 -0.010170691 -0.002303080     0.098080696  0.017823187  0.007481792
    -1.901833509 10.459780701  0.014237963     0.000101979  0.095582760  0.029445146
    -0.252869337 -3.836058600 12.453219054     0.000018022 -0.000105985  0.080268241
  length of vectors
    10.197715421 10.631283353 13.033109886     0.099967326  0.100015454  0.080268313

VASP's OUTCAR for polymorph S2, relaxed in r2SCAN+D4
  FREE ENERGIE OF THE ION-ELECTRON SYSTEM (eV)
  ---------------------------------------------------
  free  energy   TOTEN  =      -751.07730245 eV
  energy  without entropy=     -751.07730245  energy(sigma->0) =     -751.07730245
  Edisp (eV):   -3.99619
  in kB      -1.05424    -1.10225    -1.12639     0.11406     0.05232     0.06534
  external pressure =       -1.09 kB  Pullay stress =        0.00 kB
 VOLUME and BASIS-vectors are now :
 -----------------------------------------------------------------------------
  energy-cutoff  :      600.00
  volume of cell :     1347.50
      direct lattice vectors                 reciprocal lattice vectors
    10.226707776 -0.014418356 -0.012869675     0.097817762  0.017800782  0.007537644
    -1.911562267 10.500296626  0.009452664     0.000171133  0.095240194  0.029287311
    -0.264850670 -3.858605312 12.549450005     0.000100185 -0.000053483  0.079670437
  length of vectors
    10.226726038 10.672881002 13.131933455     0.099709570  0.099641710  0.079670518

VASP's OUTCAR for polymorph S2, relaxed in r2SCAN+rVV10
  FREE ENERGIE OF THE ION-ELECTRON SYSTEM (eV)
  ---------------------------------------------------
  free  energy   TOTEN  =      -732.28592981 eV
  energy  without entropy=     -732.28592981  energy(sigma->0) =     -732.28592981
  in kB      -0.75832    -0.78706    -0.75670     0.04921     0.10930     0.00833
  external pressure =       -0.77 kB  Pullay stress =        0.00 kB
 VOLUME and BASIS-vectors are now :
 -----------------------------------------------------------------------------
  energy-cutoff  :      600.00
  volume of cell :     1304.58
      direct lattice vectors                 reciprocal lattice vectors
    10.152406833 -0.024181325  0.018662522     0.098526591  0.017610771  0.007706141
    -1.858227529 10.402506402 -0.014447170     0.000174527  0.096203116  0.029709396
    -0.284592593 -3.816956282 12.361501909    -0.000148545  0.000085847  0.080919407
  length of vectors
    10.152452784 10.567183055 12.940513036     0.100384326  0.100686236  0.080919589

VASP's OUTCAR for polymorph S6, relaxed in r2SCAN+D3(BJ)
  FREE ENERGIE OF THE ION-ELECTRON SYSTEM (eV)
  ---------------------------------------------------
  free  energy   TOTEN  =      -751.83173515 eV
  energy  without entropy=     -751.83173515  energy(sigma->0) =     -751.83173515
 Edisp (eV)   -4.83107
  in kB      -0.23704    -0.26510    -0.24209    -0.01204     0.01784     0.01228
  external pressure =       -0.25 kB  Pullay stress =        0.00 kB
 VOLUME and BASIS-vectors are now :
 -----------------------------------------------------------------------------
  energy-cutoff  :      600.00
  volume of cell :     1323.18
      direct lattice vectors                 reciprocal lattice vectors
    10.251068280 -0.011520495 -0.012015964     0.097580623  0.017678440  0.008485366
    -1.896524789 10.465186755  0.006587044     0.000141067  0.095562396  0.028725531
    -0.401001218 -3.707354815 12.335377719     0.000094979 -0.000033809  0.081060570
  length of vectors
    10.251081796 10.635646829 12.886691785     0.099531435  0.099786510  0.081060632

VASP's OUTCAR for polymorph S6, relaxed in r2SCAN+D4
  FREE ENERGIE OF THE ION-ELECTRON SYSTEM (eV)
  ---------------------------------------------------
  free  energy   TOTEN  =      -751.05109318 eV
  energy  without entropy=     -751.05109318  energy(sigma->0) =     -751.05109318
  Edisp (eV):   -4.00512
  in kB      -0.57796    -0.64064    -0.71052     0.04626     0.00676    -0.03138
  external pressure =       -0.64 kB  Pullay stress =        0.00 kB
 VOLUME and BASIS-vectors are now :
 -----------------------------------------------------------------------------
  energy-cutoff  :      600.00
  volume of cell :     1341.20
      direct lattice vectors                 reciprocal lattice vectors
    10.291620947 -0.005157945 -0.015092488     0.097187623  0.017502697  0.008474492
    -1.897496976 10.529555937  0.013876179     0.000089483  0.094949243  0.028569193
    -0.408542345 -3.722931829 12.374382306     0.000118435 -0.000085125  0.080790414
  length of vectors
    10.291633306 10.699169853 12.928745713     0.099114053  0.099154251  0.080790546

VASP's OUTCAR for polymorph S6, relaxed in r2SCAN+rVV10
  FREE ENERGIE OF THE ION-ELECTRON SYSTEM (eV)
  ---------------------------------------------------
  free  energy   TOTEN  =      -732.27075590 eV
  energy  without entropy=     -732.27075590  energy(sigma->0) =     -732.27075590
  in kB      -0.44076    -0.44367    -0.46922     0.01100     0.07832     0.03563
  external pressure =       -0.45 kB  Pullay stress =        0.00 kB
 VOLUME and BASIS-vectors are now :
 -----------------------------------------------------------------------------
  energy-cutoff  :      600.00
  volume of cell :     1301.80
      direct lattice vectors                 reciprocal lattice vectors
    10.208157587 -0.004909448 -0.004915245     0.097973392  0.017613021  0.008414022
    -1.871884450 10.403771304  0.018187271     0.000060223  0.096078942  0.029107678
    -0.384988113 -3.711772204 12.252654863     0.000039213 -0.000135550  0.081575134
  length of vectors
    10.208159951 10.570843841 12.808318389     0.099898948  0.100391353  0.081575256

VASP's OUTCAR for polymorph F1, relaxed in r2SCAN+D3(BJ)
  FREE ENERGIE OF THE ION-ELECTRON SYSTEM (eV)
  ---------------------------------------------------
  free  energy   TOTEN  =      -751.75429017 eV
  energy  without entropy=     -751.75429017  energy(sigma->0) =     -751.75429017
 Edisp (eV)   -4.83819
  in kB      -0.47165    -0.49551    -0.23901    -0.00390     0.07883    -0.00707
  external pressure =       -0.40 kB  Pullay stress =        0.00 kB
 VOLUME and BASIS-vectors are now :
 -----------------------------------------------------------------------------
  energy-cutoff  :      600.00
  volume of cell :     1317.02
      direct lattice vectors                 reciprocal lattice vectors
    10.237510089 -0.014649015 -0.039690773     0.097661613 -0.015527102  0.000987853
     1.665710366 10.477672908  0.012081947     0.000017682  0.095473603 -0.030676510
     0.503106334  3.945707951 12.280401125     0.000315629 -0.000144115  0.081463938
  length of vectors
    10.237597510 10.609258530 12.908523502     0.098893162  0.100280892  0.081464677

VASP's OUTCAR for polymorph F1, relaxed in r2SCAN+D4
  FREE ENERGIE OF THE ION-ELECTRON SYSTEM (eV)
  ---------------------------------------------------
  free  energy   TOTEN  =      -750.99566490 eV
  energy  without entropy=     -750.99566490  energy(sigma->0) =     -750.99566490
  Edisp (eV):   -4.03730
  in kB      -0.18498    -0.19847    -0.04751    -0.02749    -0.02981     0.04831
  external pressure =       -0.14 kB  Pullay stress =        0.00 kB
 VOLUME and BASIS-vectors are now :
 -----------------------------------------------------------------------------
  energy-cutoff  :      600.00
  volume of cell :     1330.63
      direct lattice vectors                 reciprocal lattice vectors
    10.264792094 -0.031163726 -0.037215591     0.097377547 -0.015301089  0.000997282
     1.653331369 10.524433527  0.038042416     0.000176994  0.095100579 -0.030817119
     0.501240234  3.993321680 12.326133619     0.000293460 -0.000339709  0.081226563
  length of vectors
    10.264906863 10.653574654 12.966550421     0.098577404  0.099969227  0.081227804

VASP's OUTCAR for polymorph F1, relaxed in r2SCAN+rVV10
  FREE ENERGIE OF THE ION-ELECTRON SYSTEM (eV)
  ---------------------------------------------------
  free  energy   TOTEN  =      -732.20748887 eV
  energy  without entropy=     -732.20748887  energy(sigma->0) =     -732.20748887
  in kB      -0.31573    -0.15396     0.01281     0.04947    -0.01764     0.07015
  external pressure =       -0.15 kB  Pullay stress =        0.00 kB
 VOLUME and BASIS-vectors are now :
 -----------------------------------------------------------------------------
  energy-cutoff  :      600.00
  volume of cell :     1291.40
      direct lattice vectors                 reciprocal lattice vectors
    10.188493483  0.076524997  0.104311784     0.098247227 -0.015218641  0.001662081
     1.612961354 10.403725017 -0.083285801    -0.000401067  0.095931801 -0.031203725
     0.407349306  3.958163171 12.163623006    -0.000845287  0.000787367  0.081984438
  length of vectors
    10.189314819 10.528346265 12.797918338     0.099432827  0.100879848  0.081992576

VASP's OUTCAR for polymorph S25, relaxed in r2SCAN+D3(BJ)
  FREE ENERGIE OF THE ION-ELECTRON SYSTEM (eV)
  ---------------------------------------------------
  free  energy   TOTEN  =      -751.69336682 eV
  energy  without entropy=     -751.69336682  energy(sigma->0) =     -751.69336682
 Edisp (eV)   -4.84579
  in kB      -0.65401    -0.80912    -0.60384     0.01915    -0.02552     0.07413
  external pressure =       -0.69 kB  Pullay stress =        0.00 kB
 VOLUME and BASIS-vectors are now :
 -----------------------------------------------------------------------------
  energy-cutoff  :      600.00
  volume of cell :     1327.21
      direct lattice vectors                 reciprocal lattice vectors
    10.115125622 -0.004095053 -0.015738741     0.098877361  0.013585209  0.006435976
    -1.457653713 10.608797183  0.000966529     0.000086102  0.094270417  0.030808442
    -0.249759226 -4.042302489 12.369695499     0.000125801  0.000009919  0.080848515
  length of vectors
    10.115138696 10.708470150 13.015834811     0.100013560  0.099177008  0.080848614

VASP's OUTCAR for polymorph S25, relaxed in r2SCAN+D4
  FREE ENERGIE OF THE ION-ELECTRON SYSTEM (eV)
  ---------------------------------------------------
  free  energy   TOTEN  =      -750.88716128 eV
  energy  without entropy=     -750.88716128  energy(sigma->0) =     -750.88716128
  Edisp (eV):   -3.95393
  in kB      -2.38390    -2.26931    -2.29947     0.02783    -0.05247     0.07753
  external pressure =       -2.32 kB  Pullay stress =        0.00 kB
 VOLUME and BASIS-vectors are now :
 -----------------------------------------------------------------------------
  energy-cutoff  :      600.00
  volume of cell :     1359.23
      direct lattice vectors                 reciprocal lattice vectors
    10.211524584 -0.023827490  0.009973607     0.097954519  0.013700699  0.006163803
    -1.492233462 10.679830525 -0.024356611     0.000188674  0.093730944  0.030753616
    -0.212574713 -4.093051473 12.476116287    -0.000077938  0.000172035  0.080208260
  length of vectors
    10.211557254 10.783604870 13.132088028     0.099099896  0.098647404  0.080208482

VASP's OUTCAR for polymorph S25, relaxed in r2SCAN+rVV10
  FREE ENERGIE OF THE ION-ELECTRON SYSTEM (eV)
  ---------------------------------------------------
  free  energy   TOTEN  =      -732.13408980 eV
  energy  without entropy=     -732.13408980  energy(sigma->0) =     -732.13408980
  in kB      -0.69258    -0.68780    -0.65662     0.02580     0.06868    -0.02538
  external pressure =       -0.68 kB  Pullay stress =        0.00 kB
 VOLUME and BASIS-vectors are now :
 -----------------------------------------------------------------------------
  energy-cutoff  :      600.00
  volume of cell :     1298.89
      direct lattice vectors                 reciprocal lattice vectors
    10.030728268  0.017668880  0.003377317     0.099667201  0.013801824  0.006374366
    -1.459791989 10.534791958  0.014752149    -0.000177568  0.094855360  0.031134628
    -0.227213061 -4.032070315 12.282887396    -0.000027191 -0.000117719  0.081374935
  length of vectors
    10.030744398 10.635461997 12.929754042     0.100820007  0.099834543  0.081375025

VASP's OUTCAR for polymorph S13, relaxed in r2SCAN+D3(BJ)
  FREE ENERGIE OF THE ION-ELECTRON SYSTEM (eV)
  ---------------------------------------------------
  free  energy   TOTEN  =      -751.74995783 eV
  energy  without entropy=     -751.74995783  energy(sigma->0) =     -751.74995783
 Edisp (eV)   -4.81925
  in kB      -0.02831    -0.13443     0.01411    -0.03101     0.01521     0.00639
  external pressure =       -0.05 kB  Pullay stress =        0.00 kB
 VOLUME and BASIS-vectors are now :
 -----------------------------------------------------------------------------
  energy-cutoff  :      600.00
  volume of cell :     1321.94
      direct lattice vectors                 reciprocal lattice vectors
    10.201233599  0.000833517  0.006716510     0.098022915  0.012114892  0.005248138
    -1.298790885 10.509435087 -0.001792289    -0.000025305  0.095154006  0.026625162
    -0.233745533 -3.450268980 12.330479080    -0.000053398  0.000007232  0.081100861
  length of vectors
    10.201235844 10.589385574 12.806237049     0.098908065  0.098808830  0.081100879

VASP's OUTCAR for polymorph S13, relaxed in r2SCAN+D4
  FREE ENERGIE OF THE ION-ELECTRON SYSTEM (eV)
  ---------------------------------------------------
  free  energy   TOTEN  =      -750.99099074 eV
  energy  without entropy=     -750.99099074  energy(sigma->0) =     -750.99099074
  Edisp (eV):   -3.99915
  in kB      -0.80759    -0.74434    -0.56088     0.02246    -0.01593     0.05749
  external pressure =       -0.70 kB  Pullay stress =        0.00 kB
 VOLUME and BASIS-vectors are now :
 -----------------------------------------------------------------------------
  energy-cutoff  :      600.00
  volume of cell :     1341.84
      direct lattice vectors                 reciprocal lattice vectors
    10.254896818  0.031374627 -0.007038059     0.097482085  0.011760967  0.005359642
    -1.274228497 10.562879154 -0.002840822    -0.000271354  0.094645561  0.026536668
    -0.261886149 -3.473090076 12.384429439     0.000055337  0.000028394  0.080755687
  length of vectors
    10.254947228 10.639458743 12.864875886     0.098335157  0.098295730  0.080755711

VASP's OUTCAR for polymorph S13, relaxed in r2SCAN+rVV10
  FREE ENERGIE OF THE ION-ELECTRON SYSTEM (eV)
  ---------------------------------------------------
  free  energy   TOTEN  =      -732.19576990 eV
  energy  without entropy=     -732.19576990  energy(sigma->0) =     -732.19576990
  in kB      -0.91026    -0.88054    -0.68452    -0.01952     0.02650     0.04521
  external pressure =       -0.83 kB  Pullay stress =        0.00 kB
 VOLUME and BASIS-vectors are now :
 -----------------------------------------------------------------------------
  energy-cutoff  :      600.00
  volume of cell :     1308.88
      direct lattice vectors                 reciprocal lattice vectors
    10.186824785 -0.034481593  0.004781906     0.098203479  0.011818687  0.005415163
    -1.262374313 10.477375978  0.025987499     0.000310298  0.095414178  0.026993599
    -0.258706546 -3.467472947 12.259438345    -0.000038963 -0.000206869  0.081510472
  length of vectors
    10.186884265 10.553183010 12.743003031     0.099060227  0.099159548  0.081510744

VASP's OUTCAR for polymorph S35, relaxed in r2SCAN+D3(BJ)
  FREE ENERGIE OF THE ION-ELECTRON SYSTEM (eV)
  ---------------------------------------------------
  free  energy   TOTEN  =      -751.65419713 eV
  energy  without entropy=     -751.65419713  energy(sigma->0) =     -751.65419713
 Edisp (eV)   -4.73705
  in kB      -0.86881    -1.01777    -0.78028     0.01752     0.02291    -0.10476
  external pressure =       -0.89 kB  Pullay stress =        0.00 kB
 VOLUME and BASIS-vectors are now :
 -----------------------------------------------------------------------------
  energy-cutoff  :      600.00
  volume of cell :     1352.94
      direct lattice vectors                 reciprocal lattice vectors
    10.037882162 -0.011295433  0.011391905     0.099618027  0.010895078  0.014839511
    -1.185247371 10.855466444 -0.013419919     0.000078012  0.092155988  0.022635828
    -1.516549311 -3.049222255 12.419355791    -0.000091292  0.000089587  0.080530322
  length of vectors
    10.037894982 10.919988239 12.877813341     0.101304813  0.094895273  0.080530424

VASP's OUTCAR for polymorph S35, relaxed in r2SCAN+D4
  FREE ENERGIE OF THE ION-ELECTRON SYSTEM (eV)
  ---------------------------------------------------
  free  energy   TOTEN  =      -750.88966752 eV
  energy  without entropy=     -750.88966752  energy(sigma->0) =     -750.88966752
  Edisp (eV):   -3.95807
  in kB      -0.65502    -0.59572    -0.39540    -0.06512     0.00678    -0.07806
  external pressure =       -0.55 kB  Pullay stress =        0.00 kB
 VOLUME and BASIS-vectors are now :
 -----------------------------------------------------------------------------
  energy-cutoff  :      600.00
  volume of cell :     1355.48
      direct lattice vectors                 reciprocal lattice vectors
    10.047162563  0.017607237 -0.005862976     0.099520516  0.010683874  0.014824066
    -1.161673649 10.840791035 -0.014253008    -0.000148641  0.092257635  0.022340345
    -1.530276440 -3.016665477 12.447567993     0.000046705  0.000110671  0.080369541
  length of vectors
    10.047179702 10.902863802 12.898990872     0.101184145  0.094924098  0.080369631

VASP's OUTCAR for polymorph S35, relaxed in r2SCAN+rVV10
  FREE ENERGIE OF THE ION-ELECTRON SYSTEM (eV)
  ---------------------------------------------------
  free  energy   TOTEN  =      -732.04843718 eV
  energy  without entropy=     -732.04843718  energy(sigma->0) =     -732.04843718
  in kB      -1.24863    -1.25497    -0.90871     0.04673     0.07586    -0.05734
  external pressure =       -1.14 kB  Pullay stress =        0.00 kB
 VOLUME and BASIS-vectors are now :
 -----------------------------------------------------------------------------
  energy-cutoff  :      600.00
  volume of cell :     1325.36
      direct lattice vectors                 reciprocal lattice vectors
     9.968898626 -0.022398576  0.038488719     0.100276763  0.010628938  0.015308098
    -1.147407022 10.788495314  0.025346900     0.000120607  0.092650873  0.022680228
    -1.560270550 -3.011821391 12.311871714    -0.000313728 -0.000223971  0.081127871
  length of vectors
     9.968998089 10.849369405 12.770579368     0.101993830  0.095386538  0.081128787

VASP's OUTCAR for polymorph S27, relaxed in r2SCAN+D3(BJ)
  FREE ENERGIE OF THE ION-ELECTRON SYSTEM (eV)
  ---------------------------------------------------
  free  energy   TOTEN  =      -751.70959238 eV
  energy  without entropy=     -751.70959238  energy(sigma->0) =     -751.70959238
 Edisp (eV)   -4.80671
  in kB      -0.60941    -0.67810    -0.51179    -0.02834     0.05928    -0.01776
  external pressure =       -0.60 kB  Pullay stress =        0.00 kB
 VOLUME and BASIS-vectors are now :
 -----------------------------------------------------------------------------
  energy-cutoff  :      600.00
  volume of cell :     1329.41
      direct lattice vectors                 reciprocal lattice vectors
     9.967107599 -0.011479640  0.001264227     0.100334175  0.005699282  0.018907976
    -0.615016812 10.867320279 -0.012096484     0.000103328  0.092048450  0.021199097
    -2.153152945 -2.825049987 12.277124662    -0.000010230  0.000090107  0.081471237
  length of vectors
     9.967114290 10.884715984 12.780640242     0.102259181  0.094458083  0.081471287

VASP's OUTCAR for polymorph S27, relaxed in r2SCAN+D4
  FREE ENERGIE OF THE ION-ELECTRON SYSTEM (eV)
  ---------------------------------------------------
  free  energy   TOTEN  =      -750.95237769 eV
  energy  without entropy=     -750.95237769  energy(sigma->0) =     -750.95237769
  Edisp (eV):   -4.01378
  in kB      -0.45674    -0.48262    -0.42237     0.02506     0.04373    -0.03496
  external pressure =       -0.45 kB  Pullay stress =        0.00 kB
 VOLUME and BASIS-vectors are now :
 -----------------------------------------------------------------------------
  energy-cutoff  :      600.00
  volume of cell :     1341.89
      direct lattice vectors                 reciprocal lattice vectors
    10.009614787 -0.014622322 -0.006573492     0.099924727  0.005722822  0.018915634
    -0.621025362 10.882050204 -0.011643814     0.000148157  0.091925502  0.021119911
    -2.171123622 -2.828158543 12.324936168     0.000053435  0.000089898  0.081166364
  length of vectors
    10.009627625 10.899762599 12.830288776     0.101860213  0.094320573  0.081166432

VASP's OUTCAR for polymorph S27, relaxed in r2SCAN+rVV10
  FREE ENERGIE OF THE ION-ELECTRON SYSTEM (eV)
  ---------------------------------------------------
  free  energy   TOTEN  =      -732.12710224 eV
  energy  without entropy=     -732.12710224  energy(sigma->0) =     -732.12710224
  in kB      -0.65466    -0.78929    -0.58841    -0.06939     0.04701     0.01280
  external pressure =       -0.68 kB  Pullay stress =        0.00 kB
 VOLUME and BASIS-vectors are now :
 -----------------------------------------------------------------------------
  energy-cutoff  :      600.00
  volume of cell :     1308.73
      direct lattice vectors                 reciprocal lattice vectors
     9.900590461  0.008103942  0.008907634     0.100982251  0.005641879  0.019125956
    -0.607312282 10.834354751  0.010543023    -0.000094710  0.092272934  0.021320217
    -2.152230060 -2.820011752 12.195322680    -0.000073677 -0.000083892  0.081966249
  length of vectors
     9.900597785 10.851367759 12.700805321     0.102932250  0.094704039  0.081966325

VASP's OUTCAR for polymorph S37, relaxed in r2SCAN+D3(BJ)
  FREE ENERGIE OF THE ION-ELECTRON SYSTEM (eV)
  ---------------------------------------------------
  free  energy   TOTEN  =      -751.62334133 eV
  energy  without entropy=     -751.62334133  energy(sigma->0) =     -751.62334133
 Edisp (eV)   -4.74293
  in kB      -0.90579    -0.87280    -0.77115     0.02837     0.06568     0.02086
  external pressure =       -0.85 kB  Pullay stress =        0.00 kB
 VOLUME and BASIS-vectors are now :
 -----------------------------------------------------------------------------
  energy-cutoff  :      600.00
  volume of cell :     1347.49
      direct lattice vectors                 reciprocal lattice vectors
    10.397644685  0.002878743 -0.019276773     0.096226317  0.016283022  0.029773186
    -1.754187977 10.389512827 -0.012548847    -0.000006595  0.096262857  0.010818314
    -3.624614442 -1.403012407 12.481988906     0.000148602  0.000121925  0.080172294
  length of vectors
    10.397662953 10.536570111 13.073114423     0.102034717  0.096868848  0.080172525

VASP's OUTCAR for polymorph S37, relaxed in r2SCAN+D4
  FREE ENERGIE OF THE ION-ELECTRON SYSTEM (eV)
  ---------------------------------------------------
  free  energy   TOTEN  =      -750.85982547 eV
  energy  without entropy=     -750.85982547  energy(sigma->0) =     -750.85982547
  Edisp (eV):   -3.94162
  in kB      -1.00637    -0.98832    -0.80251    -0.02603     0.08395     0.02325
  external pressure =       -0.93 kB  Pullay stress =        0.00 kB
 VOLUME and BASIS-vectors are now :
 -----------------------------------------------------------------------------
  energy-cutoff  :      600.00
  volume of cell :     1362.75
      direct lattice vectors                 reciprocal lattice vectors
    10.443129628  0.016318456 -0.020127679     0.095788725  0.016148319  0.029690000
    -1.748420360 10.419946771 -0.026462508    -0.000128952  0.095975839  0.010905957
    -3.643177598 -1.428833768 12.531108090     0.000153585  0.000228614  0.079872122
  length of vectors
    10.443161774 10.565650227 13.127946485     0.101576298  0.096593572  0.079872596

VASP's OUTCAR for polymorph S37, relaxed in r2SCAN+rVV10
  FREE ENERGIE OF THE ION-ELECTRON SYSTEM (eV)
  ---------------------------------------------------
  free  energy   TOTEN  =      -732.03221071 eV
  energy  without entropy=     -732.03221071  energy(sigma->0) =     -732.03221071
  in kB      -0.61468    -0.68916    -0.47461     0.04681     0.02807    -0.02465
  external pressure =       -0.59 kB  Pullay stress =        0.00 kB
 VOLUME and BASIS-vectors are now :
 -----------------------------------------------------------------------------
  energy-cutoff  :      600.00
  volume of cell :     1322.24
      direct lattice vectors                 reciprocal lattice vectors
    10.332554573 -0.029494125  0.059351302     0.096651963  0.015906558  0.030453780
    -1.716853418 10.348550622  0.043588337     0.000211114  0.096619481  0.011261171
    -3.653738696 -1.430640138 12.343215824    -0.000465488 -0.000417683  0.080829963
  length of vectors
    10.332767127 10.490089875 12.951892315     0.102577060  0.097273752  0.080832382

VASP's OUTCAR for polymorph S153, relaxed in r2SCAN+D3(BJ)
  FREE ENERGIE OF THE ION-ELECTRON SYSTEM (eV)
  ---------------------------------------------------
  free  energy   TOTEN  =      -751.62277785 eV
  energy  without entropy=     -751.62277785  energy(sigma->0) =     -751.62277785
 Edisp (eV)   -4.97623
  in kB      -0.73453    -0.56261    -0.48323    -0.04506     0.05865     0.02110
  external pressure =       -0.59 kB  Pullay stress =        0.00 kB
 VOLUME and BASIS-vectors are now :
 -----------------------------------------------------------------------------
  energy-cutoff  :      600.00
  volume of cell :     1311.57
      direct lattice vectors                 reciprocal lattice vectors
     9.906949702  0.046680162 -0.011548503     0.101035712 -0.022435241 -0.007928502
     2.499442222 11.261444980 -0.015173427    -0.000437675  0.088873830 -0.016225746
     1.401632717  2.154718703 11.764306182     0.000098618  0.000092604  0.084974177
  length of vectors
     9.907066407 11.535492391 12.041855625     0.103799886  0.090343921  0.084974285

VASP's OUTCAR for polymorph S153, relaxed in r2SCAN+D4
  FREE ENERGIE OF THE ION-ELECTRON SYSTEM (eV)
  ---------------------------------------------------
  free  energy   TOTEN  =      -750.80591668 eV
  energy  without entropy=     -750.80591668  energy(sigma->0) =     -750.80591668
  Edisp (eV):   -4.13264
  in kB      -1.04225    -0.81604    -0.73111    -0.04169     0.08139     0.00585
  external pressure =       -0.86 kB  Pullay stress =        0.00 kB
 VOLUME and BASIS-vectors are now :
 -----------------------------------------------------------------------------
  energy-cutoff  :      600.00
  volume of cell :     1309.72
      direct lattice vectors                 reciprocal lattice vectors
     9.950011007 -0.015232582  0.007459040     0.100475010 -0.021865952 -0.008114984
     2.439866805 11.210176808  0.003013744     0.000148796  0.089176676 -0.016373564
     1.416714386  2.153086855 11.739406680    -0.000063878 -0.000009000  0.085192540
  length of vectors
     9.950025462 11.472620589 12.019007107     0.103146500  0.090667498  0.085192565

VASP's OUTCAR for polymorph S153, relaxed in r2SCAN+rVV10
  FREE ENERGIE OF THE ION-ELECTRON SYSTEM (eV)
  ---------------------------------------------------
  free  energy   TOTEN  =      -732.02306734 eV
  energy  without entropy=     -732.02306734  energy(sigma->0) =     -732.02306734
  in kB      -1.09832    -0.84226    -0.70338    -0.23227     0.16198     0.00170
  external pressure =       -0.88 kB  Pullay stress =        0.00 kB
 VOLUME and BASIS-vectors are now :
 -----------------------------------------------------------------------------
  energy-cutoff  :      600.00
  volume of cell :     1278.72
      direct lattice vectors                 reciprocal lattice vectors
     9.844555332 -0.020471803  0.108618846     0.101611636 -0.022269970 -0.007156041
     2.453405243 11.159092946  0.109258787     0.000361369  0.089688740 -0.015848358
     1.272021233  2.055920632 11.663832720    -0.000949638 -0.000632755  0.085950208
  length of vectors
     9.845175815 11.426131897 11.911752239     0.104269291  0.091078928  0.085957783

VASP's OUTCAR for polymorph S168, relaxed in r2SCAN+D3(BJ)
  FREE ENERGIE OF THE ION-ELECTRON SYSTEM (eV)
  ---------------------------------------------------
  free  energy   TOTEN  =      -751.53136670 eV
  energy  without entropy=     -751.53136670  energy(sigma->0) =     -751.53136670
 Edisp (eV)   -4.90656
  in kB      -1.17678    -0.97898    -0.62244    -0.24662     0.13887    -0.06734
  external pressure =       -0.93 kB  Pullay stress =        0.00 kB
 VOLUME and BASIS-vectors are now :
 -----------------------------------------------------------------------------
  energy-cutoff  :      600.00
  volume of cell :     1321.15
      direct lattice vectors                 reciprocal lattice vectors
     9.686706284  0.005966585  0.018377300     0.103260941 -0.017988728 -0.008220806
     2.003094300 11.502391021 -0.008755473    -0.000035284  0.086937262 -0.009627693
     1.173030256  1.313825999 11.859439892    -0.000160038  0.000092058  0.084326645
  length of vectors
     9.686725554 11.675506954 11.989514306     0.105137995  0.087468744  0.084326847

VASP's OUTCAR for polymorph S168, relaxed in r2SCAN+D4
  FREE ENERGIE OF THE ION-ELECTRON SYSTEM (eV)
  ---------------------------------------------------
  free  energy   TOTEN  =      -750.75618941 eV
  energy  without entropy=     -750.75618941  energy(sigma->0) =     -750.75618941
  Edisp (eV):   -4.07866
  in kB      -1.65590    -1.41341    -1.07682    -0.18681     0.09041    -0.09666
  external pressure =       -1.38 kB  Pullay stress =        0.00 kB
 VOLUME and BASIS-vectors are now :
 -----------------------------------------------------------------------------
  energy-cutoff  :      600.00
  volume of cell :     1326.32
      direct lattice vectors                 reciprocal lattice vectors
     9.641802033 -0.026245698  0.033989532     0.103696327 -0.017597564 -0.008276582
     1.955165492 11.507785076  0.028332981     0.000271072  0.086875798 -0.009812029
     1.182680628  1.346514361 11.954724842    -0.000295471 -0.000155865  0.083695722
  length of vectors
     9.641897665 11.672728567 12.088311728     0.105504049  0.087428563  0.083696388

VASP's OUTCAR for polymorph S168, relaxed in r2SCAN+rVV10
  FREE ENERGIE OF THE ION-ELECTRON SYSTEM (eV)
  ---------------------------------------------------
  free  energy   TOTEN  =      -731.94873920 eV
  energy  without entropy=     -731.94873920  energy(sigma->0) =     -731.94873920
  in kB      -0.58913    -0.55457    -0.25263    -0.21100     0.12446    -0.05533
  external pressure =       -0.47 kB  Pullay stress =        0.00 kB
 VOLUME and BASIS-vectors are now :
 -----------------------------------------------------------------------------
  energy-cutoff  :      600.00
  volume of cell :     1287.63
      direct lattice vectors                 reciprocal lattice vectors
     9.514692606 -0.013914774  0.005895825     0.105078797 -0.018236877 -0.007839034
     1.977236361 11.420955282 -0.065944176     0.000134279  0.087475932 -0.010247850
     1.123606514  1.385206102 11.838880532    -0.000051582  0.000496335  0.084414268
  length of vectors
     9.514704607 11.591032387 11.972484278     0.106937308  0.088074260  0.084415743

VASP's OUTCAR for polymorph S156, relaxed in r2SCAN+D3(BJ)
  FREE ENERGIE OF THE ION-ELECTRON SYSTEM (eV)
  ---------------------------------------------------
  free  energy   TOTEN  =      -751.60027588 eV
  energy  without entropy=     -751.60027588  energy(sigma->0) =     -751.60027588
 Edisp (eV)   -4.92016
  in kB      -1.95796    -1.56704    -1.73641    -0.20292     0.06820    -0.02722
  external pressure =       -1.75 kB  Pullay stress =        0.00 kB
 VOLUME and BASIS-vectors are now :
 -----------------------------------------------------------------------------
  energy-cutoff  :      600.00
  volume of cell :     1320.35
      direct lattice vectors                 reciprocal lattice vectors
     9.760467336  0.022713435  0.010541630     0.102504866 -0.018351266 -0.007454104
     2.026823565 11.317197605  0.009978163    -0.000195418  0.088404509 -0.009543359
     1.101319751  1.293547965 11.960175864    -0.000090184 -0.000057580  0.083625343
  length of vectors
     9.760499457 11.497263803 12.080230885     0.104401055  0.088918340  0.083625411

VASP's OUTCAR for polymorph S156, relaxed in r2SCAN+D4
  FREE ENERGIE OF THE ION-ELECTRON SYSTEM (eV)
  ---------------------------------------------------
  free  energy   TOTEN  =      -750.82664378 eV
  energy  without entropy=     -750.82664378  energy(sigma->0) =     -750.82664378
  Edisp (eV):   -4.11429
  in kB      -1.14849    -0.78639    -1.03957    -0.20639     0.13747    -0.04518
  external pressure =       -0.99 kB  Pullay stress =        0.00 kB
 VOLUME and BASIS-vectors are now :
 -----------------------------------------------------------------------------
  energy-cutoff  :      600.00
  volume of cell :     1313.98
      direct lattice vectors                 reciprocal lattice vectors
     9.731218400 -0.009243650  0.025197760     0.102764658 -0.017982266 -0.007601966
     1.983190914 11.320283397  0.031254154     0.000109065  0.088344717 -0.009711634
     1.111931648  1.310281084 11.931841695    -0.000217305 -0.000193434  0.083850851
  length of vectors
     9.731255414 11.492729841 12.054960586     0.104602709  0.088876975  0.083851356

VASP's OUTCAR for polymorph S156, relaxed in r2SCAN+rVV10
  FREE ENERGIE OF THE ION-ELECTRON SYSTEM (eV)
  ---------------------------------------------------
  free  energy   TOTEN  =      -732.04822615 eV
  energy  without entropy=     -732.04822615  energy(sigma->0) =     -732.04822615
  in kB      -1.18207    -0.98403    -1.04659    -0.25163     0.15465    -0.03632
  external pressure =       -1.07 kB  Pullay stress =        0.00 kB
 VOLUME and BASIS-vectors are now :
 -----------------------------------------------------------------------------
  energy-cutoff  :      600.00
  volume of cell :     1279.95
      direct lattice vectors                 reciprocal lattice vectors
     9.576979694 -0.006240969 -0.023929581     0.104386127 -0.018262882 -0.007614294
     1.969715342 11.278450713 -0.048074634     0.000032987  0.088616658 -0.009909853
     1.095298629  1.323723811 11.840751667     0.000211093  0.000322884  0.084398475
  length of vectors
     9.577011623 11.449259373 11.964753397     0.106244876  0.089169044  0.084399356

VASP's OUTCAR for AgCl, relaxed in r2SCAN+D3(BJ)
  FREE ENERGIE OF THE ION-ELECTRON SYSTEM (eV)
  ---------------------------------------------------
  free  energy   TOTEN  =       -26.89458417 eV
  energy  without entropy=      -26.89458417  energy(sigma->0) =      -26.89458417
 Edisp (eV)   -0.31720
  in kB      -4.82587    -4.82587    -4.82587    -0.00000     0.00000     0.00000
  external pressure =       -4.83 kB  Pullay stress =        0.00 kB
 VOLUME and BASIS-vectors are now :
 -----------------------------------------------------------------------------
  energy-cutoff  :      600.00
  volume of cell :       41.71
      direct lattice vectors                 reciprocal lattice vectors
    -0.000000000  2.752522126  2.752522126    -0.181651582  0.181651582  0.181651582
     2.752522126  0.000000000  2.752522126     0.181651582 -0.181651582  0.181651582
     2.752522126  2.752522126  0.000000000     0.181651582  0.181651582 -0.181651582
  length of vectors
     3.892654121  3.892654121  3.892654121     0.314629770  0.314629770  0.314629770

VASP's OUTCAR for AgCl, relaxed in r2SCAN+D4
  FREE ENERGIE OF THE ION-ELECTRON SYSTEM (eV)
  ---------------------------------------------------
  free  energy   TOTEN  =       -26.83035036 eV
  energy  without entropy=      -26.83035036  energy(sigma->0) =      -26.83035036
  Edisp (eV):   -0.25111
  in kB      -4.78500    -4.78500    -4.78500     0.00000    -0.00000    -0.00000
  external pressure =       -4.79 kB  Pullay stress =        0.00 kB
 VOLUME and BASIS-vectors are now :
 -----------------------------------------------------------------------------
  energy-cutoff  :      600.00
  volume of cell :       41.98
      direct lattice vectors                 reciprocal lattice vectors
    -0.000000000  2.758520321  2.758520321    -0.181256595  0.181256595  0.181256595
     2.758520321  0.000000000  2.758520321     0.181256595 -0.181256595  0.181256595
     2.758520321  2.758520321 -0.000000000     0.181256595  0.181256595 -0.181256595
  length of vectors
     3.901136849  3.901136849  3.901136849     0.313945631  0.313945631  0.313945631

VASP's OUTCAR for AgCl, relaxed in r2SCAN+rVV10
  FREE ENERGIE OF THE ION-ELECTRON SYSTEM (eV)
  ---------------------------------------------------
  free  energy   TOTEN  =       -25.83058115 eV
  energy  without entropy=      -25.83058115  energy(sigma->0) =      -25.83058115
  in kB      -4.72457    -4.72457    -4.72457     0.00000    -0.00000     0.00000
  external pressure =       -4.72 kB  Pullay stress =        0.00 kB
 VOLUME and BASIS-vectors are now :
 -----------------------------------------------------------------------------
  energy-cutoff  :      600.00
  volume of cell :       41.66
      direct lattice vectors                 reciprocal lattice vectors
     0.000000000  2.751541154  2.751541154    -0.181716344  0.181716344  0.181716344
     2.751541154 -0.000000000  2.751541154     0.181716344 -0.181716344  0.181716344
     2.751541154  2.751541154 -0.000000000     0.181716344  0.181716344 -0.181716344
  length of vectors
     3.891266818  3.891266818  3.891266818     0.314741941  0.314741941  0.314741941
